# A search for the first reaction for S1: CsNa5O3

Its self-consistent runs, the preliminary ones and those for corrections included. Energies and band edges depend on the cutoff and k-points, and different programs and functionals share no zero
| Program | Functional | Cutoff (eV) | Cell | Å³/atom | k-points | Energy (eV) | Pressure (GPa) | Largest force (eV/Å) |
| --- | --- | --- | --- | --- | --- | --- | --- | --- |
| VASP | r2scan+rvv10 (spin) | 500 | Cs2O1 | 33.024 | 8 | −61.83987 |  | 0.0412 |
| VASP | r2scan+rvv10 | 600 | Cs2O1 | 32.076 | 8 | −61.83168 | 0.018 | 0.0028 |
| VASP | r2scan+rvv10 | 600 | Cs2O1 | 32.076 | 28 | −61.84299 | −0.006 | 0.0063 |
| VASP | r2scan+rvv10 (spin) | 500 | Na2O1 | 13.767 | 10 | −16.54426 |  | 0.0000 |
| VASP | r2scan+rvv10 | 600 | Na2O1 | 13.576 | 8 | −16.54384 | −0.017 | 0.0000 |
| VASP | r2scan+rvv10 | 600 | Na2O1 | 13.576 | 29 | −16.54560 | 0.182 | 0.0000 |
| VASP | r2scan+rvv10 | 600 | C1O2 | 650.000 | 1 | −25.19197 | −0.000 | 0.0070 |
| VASP | r2scan+rvv10 | 600 | C1O2 | 650.000 | 1 | −25.19197 | −0.000 | 0.0072 |
| VASP | r2scan+rvv10 (spin) | 500 | C4O8 | 17.268 | 4 | −101.83379 |  | 0.3835 |
| VASP | r2scan+rvv10 | 600 | C4O8 | 13.412 | 4 | −102.13508 | −0.073 | 0.0234 |
| VASP | r2scan+rvv10 | 600 | C4O8 | 13.446 | 4 | −102.13466 | −0.009 | 0.0005 |
| VASP | r2scan+rvv10 | 600 | C4O8 | 13.446 | 15 | −102.13500 | −0.185 | 0.0004 |
| VASP | r2scan+rvv10 (spin) | 500 | C4O8 | 14.733 | 6 | −102.00402 |  | 0.3249 |
| VASP | r2scan+rvv10 | 600 | C4O8 | 13.441 | 4 | −102.13432 | −0.039 | 0.0099 |
| VASP | r2scan+rvv10 | 600 | C4O8 | 13.441 | 15 | −102.13514 | −0.208 | 0.0097 |
| VASP | r2scan+rvv10 (spin) | 500 | C2O4 | 14.759 | 18 | −50.96311 |  | 0.3321 |
| VASP | r2scan+rvv10 | 600 | C2O4 | 13.429 | 15 | −51.01568 | −0.078 | 0.0307 |
| VASP | r2scan+rvv10 | 600 | C2O4 | 13.429 | 60 | −51.01582 | −0.232 | 0.0301 |
| VASP | r2scan+rvv10 (spin) | 500 | Cs8C4O12 | 21.572 | 6 | −364.88640 |  | 0.0937 |
| VASP | r2scan+rvv10 | 600 | Cs8C4O12 | 20.330 | 6 | −365.09177 | 0.018 | 0.0351 |
| VASP | r2scan+rvv10 | 600 | Cs8C4O12 | 20.330 | 17 | −365.09212 | −0.014 | 0.0332 |
